# A pull to the peak of the stress for F1-3: K4TlSb6AuO18

Its self-consistent runs, the preliminary ones and those for corrections included. Energies and band edges depend on the cutoff and k-points, and different programs and functionals share no zero. A gap that is reported also takes in k-points off these meshes
| Program | Functional | Cutoff (eV) | Cell | Å³/atom | k-points | Energy (eV) | Band edges on its mesh (eV) | Pressure (GPa) | Largest force (eV/Å) |
| --- | --- | --- | --- | --- | --- | --- | --- | --- | --- |
| Our DFT code | r2scan+rvv10 | 500 | K8Tl2Au2Sb12O36 | 15.454 | 7 | −159992.17094 | 6.9037 9.1716 | 0.005 | 0.0070 |
| Our DFT code | r2scan+rvv10 | 500 | K8Tl2Au2Sb12O36 | 15.454 | 26 | −159992.17089 | 6.9053 9.1716 | 0.005 | 0.0070 |
| Our DFT code | r2scan+rvv10 | 500 | K8Tl2Au2Sb12O36 | 15.521 | 10 | −159992.13792 | 6.7695 9.1363 | −0.090 | 0.0010 |
| Our DFT code | r2scan+rvv10 | 500 | K8Tl2Au2Sb12O36 | 15.677 | 10 | −159992.10995 | 6.6268 8.9419 | −0.982 | 0.0021 |
| Our DFT code | r2scan+rvv10 | 500 | K8Tl2Au2Sb12O36 | 15.677 | 10 | −159992.11182 | 6.6290 8.9401 | −0.985 | 0.0014 |
| Our DFT code | r2scan+rvv10 | 500 | K8Tl2Au2Sb12O36 | 15.520 | 10 | −159992.11557 | 6.7683 9.1372 | −0.099 | 0.0009 |
| Our DFT code | r2scan+rvv10 | 500 | K8Tl2Au2Sb12O36 | 15.520 | 10 | −159992.12821 | 6.7663 9.1264 | −0.120 | 0.0006 |
| Our DFT code | r2scan+rvv10 | 500 | K8Tl2Au2Sb12O36 | 15.520 | 10 | −159992.10932 | 6.7851 9.1456 | 0.027 | 0.0017 |
| Our DFT code | r2scan+rvv10 | 500 | K8Tl2Au2Sb12O36 | 15.555 | 10 | −159992.14255 | 6.7337 9.0904 | −0.326 | 0.0013 |
| Our DFT code | r2scan+rvv10 | 500 | K8Tl2Au2Sb12O36 | 15.850 | 10 | −159991.75416 | 6.4312 8.8587 | −1.025 | 0.0015 |
| Our DFT code | r2scan+rvv10 | 500 | K8Tl2Au2Sb12O36 | 15.866 | 10 | −159991.75529 | 6.4157 8.8375 | −1.128 | 0.0004 |
| Our DFT code | r2scan+rvv10 | 500 | K8Tl2Au2Sb12O36 | 16.266 | 10 | −159990.75433 | 6.1116 8.5561 | −1.404 | 0.0083 |
| Our DFT code | r2scan+rvv10 | 500 | K8Tl2Au2Sb12O36 | 16.329 | 10 | −159990.75916 | 6.0672 8.4940 | −1.639 | 0.0070 |
| Our DFT code | r2scan+rvv10 | 500 | K8Tl2Au2Sb12O36 | 16.345 | 10 | −159990.75896 | 6.0565 8.4811 | −1.669 | 0.0049 |
| Our DFT code | r2scan+rvv10 | 500 | K8Tl2Au2Sb12O36 | 16.813 | 10 | −159989.72855 | 5.8682 8.2533 | −0.751 | 0.0053 |
| Our DFT code | r2scan+rvv10 | 500 | K8Tl2Au2Sb12O36 | 17.055 | 10 | −159989.81879 | 5.7713 8.0900 | −0.932 | 0.0102 |
| Our DFT code | r2scan+rvv10 | 500 | K8Tl2Au2Sb12O36 | 17.081 | 10 | −159989.82002 | 5.7592 8.0721 | −0.953 | 0.0058 |
| Our DFT code | r2scan+rvv10 | 500 | K8Tl2Au2Sb12O36 | 16.107 | 10 | −159991.30220 | 6.2164 8.6458 | −1.557 | 0.0067 |
| Our DFT code | r2scan+rvv10 | 500 | K8Tl2Au2Sb12O36 | 16.092 | 10 | −159991.30323 | 6.2260 8.6594 | −1.511 | 0.0108 |
| Our DFT code | r2scan+rvv10 | 500 | K8Tl2Au2Sb12O36 | 16.580 | 10 | −159990.20606 | 5.9484 8.3576 | −1.343 | 0.0039 |
| Our DFT code | r2scan+rvv10 | 500 | K8Tl2Au2Sb12O36 | 16.683 | 10 | −159990.22023 | 5.9050 8.2902 | −1.394 | 0.0047 |
| Our DFT code | r2scan+rvv10 | 500 | K8Tl2Au2Sb12O36 | 16.219 | 10 | −159991.03799 | 6.1374 8.5666 | −1.639 | 0.0051 |
| Our DFT code | r2scan+rvv10 | 500 | K8Tl2Au2Sb12O36 | 16.514 | 10 | −159990.47856 | 5.9720 8.3796 | −1.607 | 0.0055 |
